# Local structure and the atoms' vibrations: Ga2Ir3Pb3O12, polymorph S77

The nominal charges in Ga2Ir3Pb3O12 are Ga +3, Ir +4, Pb +2 and O -2.

Local structure and the atoms' vibrations of polymorph S77: near contacts, from the learned potential's harmonic phonons
| Pair | Contacts in the primitive cell | Mean length (Å) | Static variance (Å²) | Thermal σ² at 20 K (Å²) | At 300 K | Range of lengths (Å) | Range of σ² at 300 K |
| --- | --- | --- | --- | --- | --- | --- | --- |
| Ga–O | 19 | 1.930 | 0.0100 | 0.0027 | 0.0042 | 1.839 to 2.182 | 0.0025 to 0.0115 |
| Ir–O | 36 | 2.010 | 0.0017 | 0.0021 | 0.0027 | 1.904 to 2.087 | 0.0019 to 0.0036 |
| Pb–O | 2 | 2.196 | 0.0000 | 0.0027 | 0.0041 | 2.195 to 2.196 | 0.0041 to 0.0041 |

The atoms' vibrations in S77, where β is the reduced partition function ratio for a nominal isotope one unit heavier than the element's mean mass
| Element | Kinetic energy at 300 K (meV) | Mean force constant (N/m) | 1000 ln β per mass unit at 300 K | At 600 K |
| --- | --- | --- | --- | --- |
| O | 54.50 | 223 | 35.77 | 9.69 |
| Ga | 43.91 | 303 | 2.81 | 0.74 |
| Ir | 42.68 | 632 | 0.78 | 0.20 |
| Pb | 39.45 | 112 | 0.12 | 0.03 |

Limits and warnings
The motion is harmonic, so the peaks are symmetric. These values have no error bar of their own. In a shaken cell the potential's harmonic forces are 1.01 times r²SCAN+rVV10's (with parallel spins, and no U), and σ² goes as the inverse square root of that ratio when cold and as its inverse when hot.
With the force constants interpolated between the supercell's own wave vectors, S77 has imaginary modes down to 0.97i THz, which are left out of any sum that meets them. At q = (1/2, 1/2, 0) in the conventional cell's reciprocal axes, interpolation gives 0.97i THz, and a supercell that holds that wave vector gives 0.96i THz. So the structure may distort when cold, and values that hang on the lowest modes are unsure.
The potential has no spins, so magnetic order, its heat capacity and its coupling to the lattice are left out.
For Pb in S77 58% of the rms force isn't harmonic at 600 K, so that element's motion is rough from there.
No separate long-range electric term is added to the phonons, so the splitting of longitudinal from transverse optical modes is missing at Γ and rough near it.
Neutrons are strongly absorbed by natural Ir, and that absorption is left out.

Wall time and hardware
The phonons, the pair distributions and the neutron spectra together, in the learned potential, for S77 (40 atoms in the cell): 76 s on one H100 and 20 CPU cores, both shared with up to five other calculations.
